# Phonons of F3-2 in DFT: Si4SnPbO12

Calculated with VASP (r²SCAN+rVV10) and phonopy.

## The displacements

| Run | Atom | Displacement (Å) | Energy above the undisplaced cell (meV) | Restoring force over displacement (eV/Å²) | Electronic steps |
| --- | --- | --- | --- | --- | --- |
| 1 | O 1 | 0.0102 0.0000 0.0172 | 6.60 | 30.693 | 11 |
| 2 | O 1 | 0.0102 0.0000 −0.0172 | 6.38 | 28.105 | 13 |
| 3 | O 1 | 0.0100 0.0173 0.0000 | 3.98 | 15.319 | 12 |
| 4 | O 5 | 0.0102 0.0000 0.0172 | 6.30 | 28.917 | 13 |
| 5 | O 5 | 0.0102 0.0000 −0.0172 | 7.63 | 35.032 | 10 |
| 6 | O 5 | 0.0100 0.0173 0.0000 | 4.34 | 17.848 | 13 |
| 7 | O 9 | 0.0102 0.0000 0.0172 | 2.72 | 12.004 | 12 |
| 8 | O 9 | 0.0102 0.0000 −0.0172 | 2.28 | 8.209 | 13 |
| 9 | O 9 | 0.0100 0.0173 0.0000 | 5.16 | 24.377 | 13 |
| 10 | O 11 | 0.0102 0.0000 0.0172 | 1.73 | 8.110 | 11 |
| 11 | O 11 | 0.0102 0.0000 −0.0172 | 3.32 | 14.102 | 13 |
| 12 | O 11 | 0.0100 0.0173 0.0000 | 5.78 | 29.417 | 10 |
| 13 | O 17 | 0.0102 0.0000 0.0172 | 2.29 | 8.203 | 21 |
| 14 | O 17 | 0.0102 0.0000 −0.0172 | 2.73 | 11.997 | 13 |
| 15 | O 17 | 0.0100 0.0173 0.0000 | 6.72 | 30.270 | 40 |
| 16 | O 19 | 0.0102 0.0000 0.0172 | 3.31 | 14.104 | 11 |
| 17 | O 19 | 0.0102 0.0000 −0.0172 | 1.72 | 8.105 | 13 |
| 18 | O 19 | 0.0100 0.0173 0.0000 | 5.83 | 25.542 | 13 |
| 19 | O 25 | 0.0102 0.0000 0.0172 | 9.47 | 44.721 | 13 |
| 20 | O 25 | 0.0102 0.0000 −0.0172 | 1.60 | 5.319 | 13 |
| 21 | O 25 | 0.0100 0.0173 0.0000 | 4.94 | 22.097 | 12 |
| 22 | O 29 | 0.0102 0.0000 0.0172 | 1.51 | 5.417 | 13 |
| 23 | O 29 | 0.0102 0.0000 −0.0172 | 9.66 | 46.179 | 11 |
| 24 | O 29 | 0.0100 0.0173 0.0000 | 4.38 | 20.270 | 13 |
| 25 | O 33 | 0.0102 0.0000 0.0172 | 9.58 | 46.070 | 13 |
| 26 | O 33 | 0.0102 0.0000 −0.0172 | 1.42 | 5.431 | 13 |
| 27 | O 33 | 0.0100 0.0173 0.0000 | 4.35 | 19.374 | 13 |
| 28 | O 35 | 0.0102 0.0000 0.0172 | 1.60 | 5.281 | 13 |
| 29 | O 35 | 0.0102 0.0000 −0.0172 | 9.44 | 44.712 | 13 |
| 30 | O 35 | 0.0100 0.0173 0.0000 | 4.66 | 20.607 | 13 |
| 31 | O 41 | 0.0102 0.0000 0.0172 | 6.40 | 28.223 | 11 |
| 32 | O 41 | 0.0102 0.0000 −0.0172 | 6.59 | 30.715 | 13 |
| 33 | O 41 | 0.0100 0.0173 0.0000 | 1.69 | 7.184 | 13 |
| 34 | O 43 | 0.0102 0.0000 0.0172 | 7.47 | 36.325 | 25 |
| 35 | O 43 | 0.0102 0.0000 −0.0172 | 5.73 | 27.107 | 13 |
| 36 | O 43 | 0.0100 0.0173 0.0000 | 3.44 | 16.856 | 13 |
| 37 | Si 49 | 0.0102 0.0000 0.0172 | 10.26 | 49.816 | 13 |
| 38 | Si 49 | 0.0102 0.0000 −0.0172 | 10.44 | 49.826 | 12 |
| 39 | Si 49 | 0.0100 0.0173 0.0000 | 8.93 | 41.560 | 13 |
| 40 | Si 53 | 0.0102 0.0000 0.0172 | 10.20 | 48.047 | 13 |
| 41 | Si 53 | 0.0102 0.0000 −0.0172 | 9.86 | 48.838 | 13 |
| 42 | Si 53 | 0.0100 0.0173 0.0000 | 9.17 | 42.447 | 13 |
| 43 | Si 57 | 0.0102 0.0000 0.0172 | 9.82 | 48.823 | 13 |
| 44 | Si 57 | 0.0102 0.0000 −0.0172 | 10.21 | 48.046 | 13 |
| 45 | Si 57 | 0.0100 0.0173 0.0000 | 7.90 | 39.590 | 28 |
| 46 | Si 61 | 0.0102 0.0000 0.0172 | 10.45 | 49.781 | 13 |
| 47 | Si 61 | 0.0102 0.0000 −0.0172 | 10.24 | 49.794 | 13 |
| 48 | Si 61 | 0.0100 0.0173 0.0000 | 8.11 | 39.458 | 28 |
| 49 | Sn 65 | 0.0102 0.0000 0.0172 | 5.64 | 25.839 | 13 |
| 50 | Sn 65 | 0.0102 0.0000 −0.0172 | 5.59 | 26.117 | 13 |
| 51 | Sn 65 | 0.0100 0.0173 0.0000 | 6.98 | 32.828 | 13 |
| 52 | Pb 69 | 0.0102 0.0000 0.0172 | 4.87 | 20.979 | 13 |
| 53 | Pb 69 | 0.0102 0.0000 −0.0172 | 4.42 | 21.363 | 13 |
| 54 | Pb 69 | 0.0100 0.0173 0.0000 | 4.88 | 22.255 | 13 |
| 55 | O 1 | −0.0102 0.0000 −0.0172 | 6.79 | 32.201 | 12 |
| 56 | O 1 | −0.0102 0.0000 0.0172 | 5.27 | 26.082 | 13 |
| 57 | O 1 | −0.0100 −0.0173 −0.0000 | 2.80 | 14.498 | 11 |
| 58 | O 5 | −0.0102 0.0000 −0.0172 | 5.70 | 27.027 | 13 |
| 59 | O 5 | −0.0102 0.0000 0.0172 | 7.45 | 36.362 | 13 |
| 60 | O 5 | −0.0100 −0.0173 −0.0000 | 3.44 | 16.937 | 12 |
| 61 | O 9 | −0.0102 0.0000 −0.0172 | 2.96 | 12.294 | 13 |
| 62 | O 9 | −0.0102 0.0000 0.0172 | 1.82 | 8.078 | 13 |
| 63 | O 9 | −0.0100 −0.0173 −0.0000 | 5.13 | 23.057 | 13 |
| 64 | O 11 | −0.0102 0.0000 −0.0172 | 2.35 | 8.198 | 12 |
| 65 | O 11 | −0.0102 0.0000 0.0172 | 3.03 | 13.573 | 13 |
| 66 | O 11 | −0.0100 −0.0173 −0.0000 | 6.53 | 28.126 | 13 |
| 67 | O 17 | −0.0102 0.0000 −0.0172 | 1.82 | 8.142 | 16 |
| 68 | O 17 | −0.0102 0.0000 0.0172 | 2.95 | 12.309 | 13 |
| 69 | O 17 | −0.0100 −0.0173 −0.0000 | 6.44 | 31.460 | 40 |
| 70 | O 19 | −0.0102 0.0000 −0.0172 | 3.04 | 13.575 | 13 |
| 71 | O 19 | −0.0102 0.0000 0.0172 | 2.35 | 8.178 | 13 |
| 72 | O 19 | −0.0100 −0.0173 −0.0000 | 5.51 | 27.049 | 13 |
| 73 | O 25 | −0.0102 0.0000 −0.0172 | 9.23 | 44.753 | 13 |
| 74 | O 25 | −0.0102 0.0000 0.0172 | 1.36 | 5.364 | 13 |
| 75 | O 25 | −0.0100 −0.0173 −0.0000 | 4.51 | 21.040 | 13 |
| 76 | O 29 | −0.0102 0.0000 −0.0172 | 1.48 | 5.404 | 13 |
| 77 | O 29 | −0.0102 0.0000 0.0172 | 9.50 | 46.053 | 25 |
| 78 | O 29 | −0.0100 −0.0173 −0.0000 | 4.36 | 19.358 | 13 |
| 79 | O 33 | −0.0102 0.0000 −0.0172 | 9.68 | 46.213 | 25 |
| 80 | O 33 | −0.0102 0.0000 0.0172 | 1.57 | 5.402 | 13 |
| 81 | O 33 | −0.0100 −0.0173 −0.0000 | 4.40 | 20.239 | 13 |
| 82 | O 35 | −0.0102 0.0000 −0.0172 | 1.34 | 5.331 | 23 |
| 83 | O 35 | −0.0102 0.0000 0.0172 | 9.26 | 44.776 | 13 |
| 84 | O 35 | −0.0100 −0.0173 −0.0000 | 4.60 | 21.584 | 13 |
| 85 | O 41 | −0.0102 0.0000 −0.0172 | 5.24 | 26.124 | 10 |
| 86 | O 41 | −0.0102 0.0000 0.0172 | 6.78 | 32.154 | 13 |
| 87 | O 41 | −0.0100 −0.0173 −0.0000 | 2.00 | 7.175 | 13 |
| 88 | O 43 | −0.0102 0.0000 −0.0172 | 7.57 | 34.989 | 10 |
| 89 | O 43 | −0.0102 0.0000 0.0172 | 6.29 | 29.015 | 26 |
| 90 | O 43 | −0.0100 −0.0173 −0.0000 | 4.33 | 17.854 | 13 |
| 91 | Si 49 | −0.0102 0.0000 −0.0172 | 10.44 | 49.713 | 13 |
| 92 | Si 49 | −0.0102 0.0000 0.0172 | 10.23 | 49.591 | 29 |
| 93 | Si 49 | −0.0100 −0.0173 −0.0000 | 8.77 | 42.906 | 13 |
| 94 | Si 53 | −0.0102 0.0000 −0.0172 | 9.80 | 47.969 | 13 |
| 95 | Si 53 | −0.0102 0.0000 0.0172 | 10.53 | 49.083 | 13 |
| 96 | Si 53 | −0.0100 −0.0173 −0.0000 | 8.80 | 43.381 | 13 |
| 97 | Si 57 | −0.0102 0.0000 −0.0172 | 10.57 | 49.079 | 22 |
| 98 | Si 57 | −0.0102 0.0000 0.0172 | 9.80 | 47.996 | 13 |
| 99 | Si 57 | −0.0100 −0.0173 −0.0000 | 8.55 | 38.667 | 13 |
| 100 | Si 61 | −0.0102 0.0000 −0.0172 | 10.23 | 49.589 | 21 |
| 101 | Si 61 | −0.0102 0.0000 0.0172 | 10.46 | 49.710 | 13 |
| 102 | Si 61 | −0.0100 −0.0173 −0.0000 | 8.35 | 38.736 | 13 |
| 103 | Sn 65 | −0.0102 0.0000 −0.0172 | 5.56 | 26.147 | 13 |
| 104 | Sn 65 | −0.0102 0.0000 0.0172 | 5.67 | 26.101 | 11 |
| 105 | Sn 65 | −0.0100 −0.0173 −0.0000 | 6.98 | 33.012 | 13 |
| 106 | Pb 69 | −0.0102 0.0000 −0.0172 | 4.40 | 21.331 | 10 |
| 107 | Pb 69 | −0.0102 0.0000 0.0172 | 4.88 | 20.901 | 14 |
| 108 | Pb 69 | −0.0100 −0.0173 −0.0000 | 4.84 | 22.252 | 13 |

## The run that the report quotes

```
DAV:   6    -0.912262857077E+03   -0.15529E-02   -0.12474E-02  1208   0.933E-01    0.175E+00
DAV:   7    -0.912262530467E+03    0.32661E-03   -0.28506E-03  1128   0.925E-01    0.106E+00
DAV:   8    -0.912262354708E+03    0.17576E-03   -0.18938E-03  1168   0.470E-01    0.589E-01
DAV:   9    -0.912262349569E+03    0.51396E-05   -0.52932E-04  1200   0.147E-01    0.449E-01
DAV:  10    -0.912262346343E+03    0.32259E-05   -0.66522E-05  1128   0.833E-02    0.381E-01
DAV:  11    -0.912262300655E+03    0.45688E-04   -0.24200E-05   840   0.599E-02    0.183E-01
DAV:  12    -0.912262300679E+03   -0.24447E-07   -0.49966E-06   560   0.412E-02
   1 F= -.91226230E+03 E0= -.91226230E+03  d E =-.751663E-44
```

```
  FREE ENERGIE OF THE ION-ELECTRON SYSTEM (eV)
  ---------------------------------------------------
  free  energy   TOTEN  =      -912.26230068 eV

  energy  without entropy=     -912.26230068  energy(sigma->0) =     -912.26230068
 POSITION                                       TOTAL-FORCE (eV/Angst)
 -----------------------------------------------------------------------------------
     11.13327      7.77756     -4.44811        -0.034352     -0.015173      0.045469
     11.13262      7.77756      4.51869        -0.022090     -0.018182      0.011032
      4.85834      3.15233     -4.51836         0.021695     -0.021243     -0.008176
      4.85769      3.15233      4.44844         0.021615     -0.021103     -0.007546
     13.84064      7.89295     -0.05210        -0.022236     -0.012802     -0.005077
      8.51032      7.89295     -0.05221         0.011467      0.133176     -0.478075
      7.48064      3.26772      0.05255         0.017290     -0.016420     -0.004619
      2.15032      3.26772      0.05244         0.017554     -0.013170     -0.003334
      2.26660      1.11327     -1.55348         0.001474     -0.005200      0.020743
      7.59692      1.11327     -1.55337        -0.009528      0.009282      0.011410
      5.82630      5.72810      2.83541        -0.009878     -0.008897      0.018946
     11.15662      5.72810      2.83552         0.012416      0.024773      0.010441
      4.83434      1.10288     -2.83518        -0.015516      0.017944     -0.005534
      4.83368      1.10288      6.13162        -0.008042      0.019803     -0.011848
      8.39404      5.73850      1.55370         0.039168      0.026367     -0.064221
      8.39469      5.73850     -7.41310        -0.000007      0.006286     -0.016255
     10.26094      3.50845      1.55343        -0.006059     -0.007232     -0.013627
      4.93062      3.50845      1.55331        -0.007907     -0.019155     -0.017163
      8.49193      8.14397      6.13145         0.011583     -0.020108     -0.006798
      8.49259      8.14397     -2.83535         0.014264     -0.018795      0.004182
      7.49837      3.51874      2.83568        -0.010454     -0.024187      0.013286
      7.49902      3.51874     -6.13112        -0.009379     -0.017956      0.012253
     11.06033      8.13368     -1.55298        -0.010844     -0.011871      0.029181
      5.73001      8.13368     -1.55309         0.018225     -0.010452      0.010175
      6.14662      1.30350      2.24273        -0.014846     -0.004152     -0.003275
      6.14728      1.30350     -6.72407        -0.018116      0.009747     -0.003616
      9.84368      5.92873      6.72441         0.016582     -0.001241      0.004436
      9.84434      5.92873     -2.24239         0.009781      0.001747      0.011315
      8.82152      1.35593      2.22174        -0.005653      0.004649      0.001320
      3.49120      1.35593      2.22162         0.008252      0.006173     -0.008293
     12.49975      5.98116     -2.22129        -0.005704      0.004851      0.008354
      7.16944      5.98116     -2.22140         0.010131      0.008455      0.003279
      9.83197      7.89104      2.22482         0.034446      0.000438     -0.050687
      9.83263      7.89104     -6.74198        -0.027997     -0.007553     -0.005276
      3.48388      3.31834     -2.24023        -0.013485     -0.000974      0.001906
      8.81420      3.31834     -2.24012        -0.010568      0.003412     -0.000100
      7.17676      7.94357      2.24045         0.304608     -0.118862     -0.201117
     12.50708      7.94357      2.24056         0.008267      0.001658      0.000201
      6.15833      3.26581      6.74232        -0.002217     -0.006226      0.002861
      6.15898      3.26581     -2.22448        -0.006095     -0.004985      0.001555
      8.46562      6.09322      4.44904        -0.016787      0.013330     -0.002223
      8.46628      6.09322     -4.51776        -0.024606      0.024929     -0.002096
      4.81736      1.35321     -0.05231         0.006348     -0.006844     -0.013020
     10.14768      1.35321     -0.05220         0.014865      0.014422     -0.005715
      5.84327      5.97844      0.05253        -0.014497      0.015967     -0.012443
     11.17359      5.97844      0.05265        -0.030124      0.024806     -0.001830
      7.52468      1.46799      4.51810         0.021085      0.019262      0.018250
      7.52533      1.46799     -4.44870         0.022900      0.026895      0.017729
      8.50498      7.39803      1.44889        -0.467809     -0.117347      0.886714
     13.82508      7.39803      1.46619         0.019779     -0.006753      0.018152
      7.49554      2.77281      7.50106        -0.001580      0.000980     -0.005136
      7.49620      2.77281     -1.46574        -0.000076     -0.011186     -0.004785
     11.17866      7.38533     -6.00644         0.123181      0.012413     -0.082921
     11.17800      7.38533      2.96036         0.011173     -0.021196     -0.015094
      4.81296      2.76010     -2.96003        -0.003395     -0.014329      0.007467
     10.14327      2.76010     -2.95992        -0.008284     -0.018968      0.008304
      8.51325      6.48671      6.00697         0.009356      0.017395     -0.001468
      8.51391      6.48671     -2.95983         0.005440      0.008718     -0.008761
      7.47705      1.86148      2.96017        -0.002746      0.023004     -0.021142
      7.47770      1.86148     -6.00663        -0.015120      0.000122     -0.016398
     11.16088      6.47414     -1.46545         0.020867      0.002212     -0.024610
      5.83056      6.47414     -1.46556        -0.016952      0.001195     -0.002307
     10.16039      1.84892      1.46590         0.007489      0.003463      0.014927
      4.83007      1.84892      1.46579        -0.004244      0.023169      0.031666
     14.65880      9.24860     -1.22366        -0.005195     -0.000416     -0.001672
      9.32848      9.24860     -1.22377         0.029840      0.057546     -0.080009
      6.66247      4.62337      1.22411         0.005443      0.021588      0.019302
     11.99279      4.62337      1.22422         0.008095     -0.008431      0.018495
      9.32759      4.62348      3.29341        -0.013551      0.020495     -0.014648
      9.32824      4.62348     -5.67339         0.013303      0.007424     -0.019486
     11.99369      9.24871     -3.29297         0.010288     -0.006856     -0.015636
     11.99303      9.24871      5.67383        -0.012330      0.000172      0.002687
 -----------------------------------------------------------------------------------
    total drift:                                0.003059      0.000357      0.000355
```

## Frequencies at the wave vectors that the supercell holds, in THz

(0.500, 0.500, 0.500): 2.07 2.07 2.23 2.23 2.75 2.75 3.02 3.02 3.65 3.65 3.80 3.80 3.85 3.85 4.17 4.17 5.47 5.47 5.52 5.52 6.38 6.38 6.41 6.41 7.19 7.19 7.23 7.23 8.09 8.09 8.12 8.12 8.22 8.22 8.48 8.48 9.01 9.01 9.05 9.05 9.29 9.29 9.34 9.34 11.07 11.07 11.19 11.19 11.47 11.47 11.58 11.58 12.71 12.71 12.93 12.93 13.18 13.18 13.36 13.36 13.99 13.99 14.46 14.46 14.69 14.69 15.02 15.02 16.64 16.64 16.86 16.86 17.08 17.08 17.23 17.23 20.89 20.89 20.90 20.90 21.51 21.51 21.67 21.67 24.58 24.58 24.62 24.62 25.98 25.98 26.22 26.22 28.98 28.98 30.02 30.02 30.65 30.65 31.60 31.60 33.59 33.59 33.60 33.60 34.25 34.25 34.30 34.30
